# A pull to the peak of the stress for S2: Zr5Po4F12

Its self-consistent runs. A gap that is reported also takes in k-points off these meshes. More runs aren't shown, and the results use them
| Program | Functional | Cutoff (eV) | Cell | Å³/atom | k-points | Energy (eV) | Band edges on its mesh (eV) | Pressure (GPa) | Largest force (eV/Å) |
| --- | --- | --- | --- | --- | --- | --- | --- | --- | --- |
| Our DFT code | r2scan+rvv10 | 500 | Zr10Po8F24 | 19.804 | 22 | −196633.41253 | 8.6575 9.1276 | −0.171 | 0.0004 |
| Our DFT code | r2scan+rvv10 | 500 | Zr10Po8F24 | 20.002 | 22 | −196633.39270 | 8.4582 9.0169 | −0.791 | 0.0020 |
| Our DFT code | r2scan+rvv10 | 500 | Zr10Po8F24 | 20.002 | 22 | −196633.40068 | 8.5116 8.9933 | −0.562 | 0.0014 |
| Our DFT code | r2scan+rvv10 | 500 | Zr10Po8F24 | 19.803 | 22 | −196633.39991 | 8.6157 9.1462 | −0.344 | 0.0015 |
| Our DFT code | r2scan+rvv10 | 500 | Zr10Po8F24 | 19.803 | 22 | −196633.40875 | 8.6553 9.1321 | −0.135 | 0.0005 |
| Our DFT code | r2scan+rvv10 | 500 | Zr10Po8F24 | 19.803 | 22 | −196633.40157 | 8.6590 9.1279 | −0.183 | 0.0013 |
| Our DFT code | r2scan+rvv10 | 500 | Zr10Po8F24 | 19.858 | 22 | −196633.41478 | 8.6049 9.0968 | −0.321 | 0.0013 |
| Our DFT code | r2scan+rvv10 | 500 | Zr10Po8F24 | 20.271 | 22 | −196633.06167 |  | −1.155 | 0.0021 |
| Our DFT code | r2scan+rvv10 | 500 | Zr10Po8F24 | 20.290 | 22 | −196633.06173 |  | −1.191 | 0.0016 |
| Our DFT code | r2scan+rvv10 | 500 | Zr10Po8F24 | 20.851 | 22 | −196632.02133 |  | −2.112 | 0.0082 |
| Our DFT code | r2scan+rvv10 | 500 | Zr10Po8F24 | 20.878 | 22 | −196632.03636 |  | −2.155 | 0.0058 |
| Our DFT code | r2scan+rvv10 | 500 | Zr10Po8F24 | 20.903 | 22 | −196632.05386 |  | −1.979 | 0.0117 |
| Our DFT code | r2scan+rvv10 | 500 | Zr10Po8F24 | 20.909 | 22 | −196632.05218 |  | −2.021 | 0.0033 |
| Our DFT code | r2scan+rvv10 | 500 | Zr10Po8F24 | 20.906 | 22 | −196632.05206 |  | −2.006 | 0.0063 |
| Our DFT code | r2scan+rvv10 | 500 | Zr10Po8F24 | 21.494 | 22 | −196630.92259 |  | −1.491 | 0.0118 |
| Our DFT code | r2scan+rvv10 | 500 | Zr10Po8F24 | 21.614 | 22 | −196631.07711 |  | −1.749 | 0.0105 |
| Our DFT code | r2scan+rvv10 | 500 | Zr10Po8F24 | 21.645 | 22 | −196631.21278 |  | −1.861 | 0.0085 |
| Our DFT code | r2scan+rvv10 | 500 | Zr10Po8F24 | 21.612 | 22 | −196631.31866 |  | −1.912 | 0.0034 |
| Our DFT code | r2scan+rvv10 | 500 | Zr10Po8F24 | 21.550 | 22 | −196631.34714 |  | −1.856 | 0.0072 |
| Our DFT code | r2scan+rvv10 | 500 | Zr10Po8F24 | 21.511 | 22 | −196631.34943 |  | −1.794 | 0.0058 |
| Our DFT code | r2scan+rvv10 | 500 | Zr10Po8F24 | 20.601 | 22 | −196632.61006 |  | −1.679 | 0.0081 |
| Our DFT code | r2scan+rvv10 | 500 | Zr10Po8F24 | 20.590 | 22 | −196632.61496 |  | −1.697 | 0.0052 |
| Our DFT code | r2scan+rvv10 | 500 | Zr10Po8F24 | 20.587 | 22 | −196632.61735 |  | −1.716 | 0.0079 |
| Our DFT code | r2scan+rvv10 | 500 | Zr10Po8F24 | 20.584 | 22 | −196632.61722 |  | −1.702 | 0.0047 |
| Our DFT code | r2scan+rvv10 | 500 | Zr10Po8F24 | 21.256 | 22 | −196631.64141 |  | −1.371 | 0.0079 |
| Our DFT code | r2scan+rvv10 | 500 | Zr10Po8F24 | 21.375 | 22 | −196631.75951 |  | −1.590 | 0.0066 |
| Our DFT code | r2scan+rvv10 | 500 | Zr10Po8F24 | 21.375 | 22 | −196631.82812 |  | −1.590 | 0.0137 |
| Our DFT code | r2scan+rvv10 | 500 | Zr10Po8F24 | 21.344 | 22 | −196631.82287 |  | −1.507 | 0.0092 |
| Our DFT code | r2scan+rvv10 | 500 | Zr10Po8F24 | 21.324 | 22 | −196631.82678 |  | −1.482 | 0.0086 |
| Our DFT code | r2scan+rvv10 | 500 | Zr10Po8F24 | 20.747 | 22 | −196632.34436 |  | −1.894 | 0.0096 |
| Our DFT code | r2scan+rvv10 | 500 | Zr10Po8F24 | 20.728 | 22 | −196632.34450 |  | −1.865 | 0.0092 |
| Our DFT code | r2scan+rvv10 | 500 | Zr10Po8F24 | 21.061 | 22 | −196631.74692 |  | −2.057 | 0.0051 |
| Our DFT code | r2scan+rvv10 | 500 | Zr10Po8F24 | 21.107 | 22 | −196631.75368 |  | −2.064 | 0.0110 |
| Our DFT code | r2scan+rvv10 | 500 | Zr10Po8F24 | 21.302 | 22 | −196631.84620 |  | −1.588 | 0.0062 |
| Our DFT code | r2scan+rvv10 | 500 | Zr10Po8F24 | 21.474 | 22 | −196631.93822 |  | −1.749 | 0.0068 |
| Our DFT code | r2scan+rvv10 | 500 | Zr10Po8F24 | 21.445 | 22 | −196631.99008 |  | −1.712 | 0.0064 |
| Our DFT code | r2scan+rvv10 | 500 | Zr10Po8F24 | 21.319 | 22 | −196632.02456 |  | −1.529 | 0.0068 |
| Our DFT code | r2scan+rvv10 | 500 | Zr10Po8F24 | 21.206 | 22 | −196632.03342 |  | −1.340 | 0.0092 |
| Our DFT code | r2scan+rvv10 | 500 | Zr10Po8F24 | 21.202 | 22 | −196632.03307 |  | −1.312 | 0.0077 |
| Our DFT code | r2scan+rvv10 | 500 | Zr10Po8F24 | 21.218 | 22 | −196632.02925 |  | −1.315 | 0.0052 |
